# Phonons of CrSnCl7 in DFT: Cr2SnCl10

Calculated with VASP (r²SCAN+rVV10) and phonopy.

## The displacements

| Run | Atom | Displacement (Å) | Energy above the undisplaced cell (meV) | Restoring force over displacement (eV/Å²) | Electronic steps |
| --- | --- | --- | --- | --- | --- |
| 1 | Cl 1 | 0.0132 0.0150 0.0000 | 1.83 | 8.283 | 26 |
| 2 | Cl 1 | 0.0021 −0.0127 0.0153 | 1.12 | 6.778 | 26 |
| 3 | Cl 1 | 0.0048 −0.0130 −0.0144 | 1.87 | 7.809 | 24 |
| 4 | Cl 4 | 0.0132 0.0150 0.0000 | 1.20 | 6.414 | 26 |
| 5 | Cl 4 | 0.0021 −0.0127 0.0153 | 1.27 | 5.961 | 23 |
| 6 | Cl 4 | 0.0048 −0.0130 −0.0144 | 1.02 | 4.766 | 25 |
| 7 | Cl 13 | 0.0132 0.0150 0.0000 | 0.59 | 2.906 | 26 |
| 8 | Cl 13 | 0.0021 −0.0127 0.0153 | 1.62 | 7.115 | 26 |
| 9 | Cl 13 | 0.0048 −0.0130 −0.0144 | 1.66 | 8.414 | 26 |
| 10 | Cl 16 | 0.0132 0.0150 0.0000 | 0.60 | 2.575 | 26 |
| 11 | Cl 16 | 0.0021 −0.0127 0.0153 | 1.66 | 8.130 | 24 |
| 12 | Cl 16 | 0.0048 −0.0130 −0.0144 | 1.11 | 5.694 | 25 |
| 13 | Cl 19 | 0.0132 0.0150 0.0000 | 2.30 | 12.768 | 26 |
| 14 | Cl 19 | 0.0021 −0.0127 0.0153 | 1.34 | 4.654 | 26 |
| 15 | Cl 19 | 0.0048 −0.0130 −0.0144 | 1.05 | 5.054 | 26 |
| 16 | Cl 25 | 0.0132 0.0150 0.0000 | 1.63 | 7.688 | 26 |
| 17 | Cl 25 | 0.0021 −0.0127 0.0153 | 1.26 | 6.675 | 27 |
| 18 | Cl 25 | 0.0048 −0.0130 −0.0144 | 0.86 | 4.206 | 27 |
| 19 | Cl 28 | 0.0132 0.0150 0.0000 | 0.75 | 3.045 | 25 |
| 20 | Cl 28 | 0.0021 −0.0127 0.0153 | 1.34 | 7.266 | 25 |
| 21 | Cl 28 | 0.0048 −0.0130 −0.0144 | 1.29 | 5.523 | 25 |
| 22 | Cr 43 | 0.0132 0.0150 0.0000 | 2.86 | 14.031 | 26 |
| 23 | Cr 43 | 0.0021 −0.0127 0.0153 | 2.85 | 13.733 | 26 |
| 24 | Cr 43 | 0.0048 −0.0130 −0.0144 | 3.01 | 14.880 | 23 |
| 25 | Sn 49 | 0.0132 0.0150 0.0000 | 3.58 | 16.662 | 27 |
| 26 | Sn 49 | 0.0021 −0.0127 0.0153 | 3.11 | 15.473 | 26 |
| 27 | Sn 49 | 0.0048 −0.0130 −0.0144 | 2.93 | 15.377 | 26 |
| 28 | Cl 1 | −0.0132 −0.0150 −0.0000 | 1.66 | 8.807 | 26 |
| 29 | Cl 1 | −0.0021 0.0127 −0.0153 | 1.63 | 6.603 | 25 |
| 30 | Cl 1 | −0.0048 0.0130 0.0144 | 1.38 | 7.976 | 26 |
| 31 | Cl 4 | −0.0132 −0.0150 −0.0000 | 1.39 | 6.110 | 26 |
| 32 | Cl 4 | −0.0021 0.0127 −0.0153 | 1.25 | 6.085 | 23 |
| 33 | Cl 4 | −0.0048 0.0130 0.0144 | 0.98 | 4.850 | 26 |
| 34 | Cl 13 | −0.0132 −0.0150 −0.0000 | 0.65 | 2.935 | 25 |
| 35 | Cl 13 | −0.0021 0.0127 −0.0153 | 1.37 | 7.473 | 25 |
| 36 | Cl 13 | −0.0048 0.0130 0.0144 | 1.69 | 8.038 | 27 |
| 37 | Cl 16 | −0.0132 −0.0150 −0.0000 | 0.54 | 2.616 | 25 |
| 38 | Cl 16 | −0.0021 0.0127 −0.0153 | 1.63 | 7.906 | 26 |
| 39 | Cl 16 | −0.0048 0.0130 0.0144 | 1.28 | 5.926 | 27 |
| 40 | Cl 19 | −0.0132 −0.0150 −0.0000 | 2.69 | 11.832 | 26 |
| 41 | Cl 19 | −0.0021 0.0127 −0.0153 | 0.61 | 4.711 | 26 |
| 42 | Cl 19 | −0.0048 0.0130 0.0144 | 1.06 | 5.163 | 26 |
| 43 | Cl 25 | −0.0132 −0.0150 −0.0000 | 1.42 | 7.270 | 25 |
| 44 | Cl 25 | −0.0021 0.0127 −0.0153 | 1.51 | 6.847 | 26 |
| 45 | Cl 25 | −0.0048 0.0130 0.0144 | 0.91 | 4.266 | 26 |
| 46 | Cl 28 | −0.0132 −0.0150 −0.0000 | 0.54 | 3.042 | 27 |
| 47 | Cl 28 | −0.0021 0.0127 −0.0153 | 1.58 | 7.031 | 25 |
| 48 | Cl 28 | −0.0048 0.0130 0.0144 | 1.08 | 5.856 | 23 |
| 49 | Cr 43 | −0.0132 −0.0150 −0.0000 | 2.83 | 14.050 | 26 |
| 50 | Cr 43 | −0.0021 0.0127 −0.0153 | 2.68 | 13.434 | 27 |
| 51 | Cr 43 | −0.0048 0.0130 0.0144 | 2.97 | 14.487 | 26 |
| 52 | Sn 49 | −0.0132 −0.0150 −0.0000 | 3.29 | 17.286 | 25 |
| 53 | Sn 49 | −0.0021 0.0127 −0.0153 | 3.20 | 15.647 | 26 |
| 54 | Sn 49 | −0.0048 0.0130 0.0144 | 3.27 | 15.256 | 26 |

## The run that the report quotes

```
DAV:  19    -0.558439370467E+03   -0.14673E-03   -0.17357E-03  2208   0.388E-01    0.102E-01
DAV:  20    -0.558439427632E+03   -0.57165E-04   -0.60523E-04  2224   0.149E-01    0.847E-02
DAV:  21    -0.558439450780E+03   -0.23149E-04   -0.14297E-04  2048   0.936E-02    0.354E-02
DAV:  22    -0.558439469128E+03   -0.18348E-04   -0.60162E-05  1840   0.499E-02    0.265E-02
DAV:  23    -0.558439476435E+03   -0.73075E-05   -0.10927E-05  1184   0.380E-02    0.157E-02
DAV:  24    -0.558439491086E+03   -0.14651E-04   -0.12895E-05  1272   0.251E-02    0.689E-03
DAV:  25    -0.558439491768E+03   -0.68198E-06   -0.55003E-06  1048   0.203E-02
   1 F= -.55843949E+03 E0= -.55843949E+03  d E =-.389837E-11  mag=    17.9997
```

```
  FREE ENERGIE OF THE ION-ELECTRON SYSTEM (eV)
  ---------------------------------------------------
  free  energy   TOTEN  =      -558.43949177 eV

  energy  without entropy=     -558.43949177  energy(sigma->0) =     -558.43949177
 POSITION                                       TOTAL-FORCE (eV/Angst)
 -----------------------------------------------------------------------------------
      9.10402     -6.90655     -0.90905        -0.007260     -0.003257      0.017372
      3.88746      1.00635     -0.90975        -0.007182     -0.005490      0.017960
      3.00413     -6.90507     -0.90958        -0.004132      0.001307      0.021680
      5.00504      0.25082      2.20972         0.002641      0.000785     -0.000540
      4.12171     -7.66060      2.20989         0.004990      0.002873      0.000170
      8.94051     -0.06238     -6.93091         0.003562      0.002097     -0.000010
      7.42899     -8.92072      0.91096         0.007423      0.003217     -0.018515
      2.21243     -1.00783      0.91027         0.008063      0.001830     -0.019443
      8.31232     -1.00930      0.91079         0.008032      0.006167     -0.013185
      7.19474     -0.25377     -2.20868        -0.010464     -0.059076     -0.001397
      6.31141     -8.16519     -2.20851        -0.001647      0.000293      0.000744
      2.37594     -7.85199      6.93213        -0.001427     -0.002301      0.001314
      8.23116     -5.83447     -4.25205        -0.003308      0.002227     -0.002755
      4.29569     -5.52126      4.88859        -0.002806      0.002689     -0.003449
      2.13127     -5.83299     -4.25257        -0.001104      0.003972     -0.004749
      3.16183     -9.14543     -3.40937         0.003468     -0.004043     -0.002351
      6.20957     -0.92228      5.73162        -0.001050     -0.000789     -0.002065
      4.04516     -1.23401     -3.40954        -0.014630     -0.002457     -0.007027
      5.18604     -4.65847     -2.80693        -0.088978     -0.192042     -0.018337
      4.30271    -12.56989     -2.80676         0.002480      0.011805     -0.012932
      6.06937      3.25295     -2.80710         0.004065      0.016303     -0.012375
      7.01374      4.65552      2.80797        -0.002008     -0.014024      0.012900
      6.13041     -3.25590      2.80814        -0.002208     -0.013515      0.011655
      5.24709    -11.16732      2.80831        -0.000097     -0.012875      0.014755
      8.16053     -3.27241     -1.54316        -0.024402     -0.002603     -0.008126
      4.22505     -2.95920      7.59748         0.003449     -0.005291      0.004214
      2.06064     -3.27093     -1.54368         0.005209     -0.006781      0.006749
      5.43022    -13.66343      0.46019        -0.004026     -0.002080      0.007461
      7.19687      2.15941      0.45985        -0.006216     -0.002915      0.009237
      6.31354     -5.75201      0.46002        -0.005335     -0.002803      0.004943
      7.09140     -4.95517     -7.59626        -0.003585      0.004547     -0.004392
      3.15592     -4.64196      1.54437        -0.001282      0.006719     -0.003350
      9.25581     -4.64344      1.54490        -0.001107      0.005300     -0.003736
      4.11958    -10.07378     -0.45863         0.012543     -0.000603     -0.007076
      5.88624      5.74906     -0.45897         0.005805      0.002071     -0.006765
      5.00291     -2.16236     -0.45880         0.001523     -0.003732     -0.000483
      5.10688     -6.99209     -5.73040         0.001457      0.000502      0.002942
      8.15462      1.23106      3.41059        -0.000176      0.002247      0.003249
      7.27129     -6.68036      3.41076         0.001038      0.002566      0.000778
      7.02077     -2.39311     -4.88737        -0.031987     -0.013863      0.069598
      3.08529     -2.07990      4.25326         0.004523     -0.003463      0.004136
      9.18518     -2.08138      4.25379         0.003791     -0.003061      0.005634
      9.14945     -1.15056     -1.27328        -0.043234      0.005437     -0.023820
      8.26613     -9.06199     -1.27311        -0.003892     -0.001347     -0.002099
      3.04956     -1.14909     -1.27380        -0.013964      0.008649      0.002682
      3.05032      1.14761      1.27432         0.005401      0.004171      0.002067
      2.16700     -6.76381      1.27449        -0.001203     -0.006644     -0.001842
      8.26689     -6.76528      1.27502         0.004838     -0.000347      0.004171
      6.08267     -2.52712     -2.75344         0.211556      0.260594     -0.042249
      5.21258    -10.42355     -2.75327        -0.015508     -0.009262     -0.004230
      8.26033     -2.20040      6.38772        -0.012196     -0.011625     -0.008880
      6.10387      2.50918      2.75449         0.008726      0.012854      0.000968
      5.22054     -5.40224      2.75466         0.003917      0.008075      0.007629
      3.05613     -5.71397     -6.38650        -0.002086      0.006992      0.001170
 -----------------------------------------------------------------------------------
    total drift:                               -0.000824      0.000531      0.000090
```

## Frequencies at the wave vectors that the supercell holds, in THz

(−0.333, 0.333, 0.333): 1.35 1.39 1.52 1.65 1.92 2.17 2.21 2.44 2.69 2.74 2.89 3.05 3.21 3.36 3.46 3.60 3.62 3.75 3.81 3.96 4.14 4.28 4.36 4.52 4.69 4.89 5.03 5.43 5.58 5.68 6.64 6.74 6.80 6.87 7.31 7.53 7.56 7.84 8.11 8.41 8.54 8.56 8.74 8.76 9.38 9.88 10.05 10.06 10.50 10.63 10.84 10.93 11.00 11.14
